# A search for the whole electrode reaction for S492: V2CrGeF20

Its self-consistent runs, the preliminary ones and those for corrections included. Energies and band edges depend on the cutoff and k-points, and different programs and functionals share no zero
| Program | Functional | Cutoff (eV) | Cell | Å³/atom | k-points | Energy (eV) | Pressure (GPa) | Largest force (eV/Å) |
| --- | --- | --- | --- | --- | --- | --- | --- | --- |
| VASP | r2scan+rvv10 (spin) | 500 | Cr1F6 | 12.479 | 14 | −48.51208 |  | 0.2954 |
| VASP | r2scan+rvv10 | 600 | Cr1F6 | 11.982 | 10 | −48.53382 | 0.057 | 0.0140 |
| VASP | r2scan+rvv10 | 600 | Cr1F6 | 11.982 | 43 | −48.53563 | 0.140 | 0.0165 |
| VASP | r2scan+rvv10 (spin) | 500 | Ge2F8 | 12.204 | 14 | −74.95175 |  | 0.1596 |
| VASP | r2scan+rvv10 | 600 | Ge2F8 | 11.537 | 12 | −74.97482 | −0.029 | 0.0023 |
| VASP | r2scan+rvv10 | 600 | Ge2F8 | 11.537 | 42 | −74.97570 | −0.056 | 0.0019 |
| VASP | r2scan+rvv10 (spin) | 500 | V8F40 | 13.393 | 5 | −380.37592 |  | 0.5050 |
| VASP | r2scan+rvv10 | 600 | V8F40 | 12.885 | 4 | −380.45089 | 0.054 | 0.0057 |
| VASP | r2scan+rvv10 | 600 | V8F40 | 12.885 | 15 | −380.45302 | 0.030 | 0.0037 |
| VASP | r2scan+rvv10 (spin) | 500 | Ge1F4 | 15.865 | 8 | −37.29475 |  | 0.1978 |
| VASP | r2scan+rvv10 | 600 | Ge1F4 | 14.601 | 7 | −37.30975 | −0.040 | 0.0003 |
| VASP | r2scan+rvv10 | 600 | Ge1F4 | 14.601 | 20 | −37.30937 | −0.009 | 0.0012 |
| VASP | r2scan+rvv10 (spin) | 500 | Li1F1 | 8.176 | 20 | −13.27824 |  | 0.0000 |
| VASP | r2scan+rvv10 | 600 | Li1F1 | 7.865 | 16 | −13.28396 | 0.098 | 0.0000 |
| VASP | r2scan+rvv10 | 600 | Li1F1 | 7.865 | 56 | −13.28395 | −0.220 | 0.0000 |
| VASP | r2scan+rvv10 (spin) | 500 | V10Ge6 | 13.615 | 8 | −245.57334 |  | 0.0410 |
| VASP | r2scan+rvv10 | 600 | V10Ge6 | 13.509 | 9 | −245.74465 | 0.063 | 0.0125 |
| VASP | r2scan+rvv10 (spin) | 500 | V10Ge6 | 13.509 | 26 | −245.61439 |  | 0.0410 |
| VASP | r2scan+rvv10 | 500 | V10Ge6 | 13.509 | 26 | −245.61438 |  | 0.0405 |
| VASP | r2scan+rvv10 (spin) | 500 | V10Ge6 | 13.509 | 26 | −245.61436 |  | 0.0401 |
| VASP | r2scan+rvv10 (spin) | 500 | V10Ge6 | 13.509 | 26 | −245.61438 |  | 0.0400 |
| VASP | r2scan+rvv10 (spin) | 500 | V10Ge6 | 13.509 | 26 | −245.71053 |  | 0.1124 |
| VASP | r2scan+rvv10 (spin) | 500 | V10Ge6 | 13.509 | 26 | −245.61436 |  | 0.0391 |
| VASP | r2scan+rvv10 (spin) | 600 | V10Ge6 | 13.722 | 9 | −245.90672 | −0.091 | 0.0052 |
| VASP | r2scan+rvv10 (spin) | 600 | V10Ge6 | 13.722 | 17 | −245.91325 | −0.144 | 0.0146 |
| VASP | r2scan+rvv10 (spin) | 600 | V10Ge6 | 13.722 | 36 | −245.91119 | −0.110 | 0.0206 |
| VASP | r2scan+rvv10 (spin) | 500 | V6Ge2 | 13.314 | 8 | −124.86533 |  | 0.0000 |
| VASP | r2scan+rvv10 (spin) | 600 | V6Ge2 | 13.184 | 10 | −124.96638 | −0.181 | 0.0000 |
| VASP | r2scan+rvv10 | 500 | V6Ge2 | 13.184 | 19 | −124.87274 |  | 0.0000 |
| VASP | r2scan+rvv10 (spin) | 500 | V6Ge2 | 13.184 | 19 | −124.88613 |  | 0.0000 |
| VASP | r2scan+rvv10 (spin) | 500 | V6Ge2 | 13.184 | 35 | −124.87271 |  | 0.0000 |
| VASP | r2scan+rvv10 (spin) | 500 | V6Ge2 | 13.184 | 39 | −124.87273 |  | 0.0000 |
| VASP | r2scan+rvv10 (spin) | 500 | V12Ge4 | 13.184 | 24 | −249.74161 |  | 0.0004 |
| VASP | r2scan+rvv10 (spin) | 600 | V6Ge2 | 13.184 | 28 | −124.96913 | −0.069 | 0.0000 |
| VASP | r2scan+rvv10 (spin) | 500 | Cr1 | 11.287 | 29 | −16.23287 |  | 0.0000 |
| VASP | r2scan+rvv10 | 600 | Cr1 | 11.220 | 72 | −16.24287 | 0.276 | 0.0000 |
| VASP | r2scan+rvv10 (spin) | 500 | Cr1 | 11.220 | 145 | −16.23006 |  | 0.0000 |
| VASP | r2scan+rvv10 | 500 | Cr1 | 11.220 | 145 | −16.23006 |  | 0.0000 |
| VASP | r2scan+rvv10 (spin) | 500 | Cr2 | 11.220 | 85 | −32.76103 |  | 0.0000 |
| VASP | r2scan+rvv10 (spin) | 500 | Cr2 | 11.220 | 333 | −32.45918 |  | 0.0000 |
| VASP | r2scan+rvv10 (spin) | 500 | Cr4 | 11.220 | 45 | −64.91827 |  | 0.0000 |
| VASP | r2scan+rvv10 (spin) | 500 | Cr4 | 11.220 | 115 | −64.92088 |  | 0.0002 |
| VASP | r2scan+rvv10 (spin) | 500 | Cr1 | 12.804 | 120 | −16.06865 |  | 0.0000 |
| VASP | r2scan+rvv10 (spin) | 500 | Cr2 | 12.804 | 70 | −32.92302 |  | 0.0000 |
| VASP | r2scan+rvv10 (spin) | 500 | Cr1 | 12.804 | 125 | −16.07335 |  | 0.0000 |
| VASP | r2scan+rvv10 (spin) | 600 | Cr2 | 12.816 | 44 | −32.94924 | −0.130 | 0.0000 |
| VASP | r2scan+rvv10 (spin) | 600 | Cr2 | 12.816 | 168 | −32.94985 | −0.245 | 0.0000 |
| VASP | r2scan+rvv10 (spin) | 500 | Cr1 | 12.816 | 120 | −16.06650 |  | 0.0000 |
| VASP | r2scan+rvv10 (spin) | 500 | Cr2 | 12.816 | 70 | −32.92279 |  | 0.0000 |
| VASP | r2scan+rvv10 (spin) | 500 | Cr1 | 12.816 | 125 | −16.07122 |  | 0.0000 |
| VASP | r2scan+rvv10 (spin) | 500 | Cr2 | 12.816 | 333 | −32.14681 |  | 0.0000 |
| VASP | r2scan+rvv10 (spin) | 500 | Cr1 | 12.816 | 145 | −16.07361 |  | 0.0000 |
